# A search for the first reaction for S3: RbMgAuBr4

Its self-consistent runs, the preliminary ones and those for corrections included. Energies and band edges depend on the cutoff and k-points, and different programs and functionals share no zero
| Program | Functional | Cutoff (eV) | Cell | Å³/atom | k-points | Energy (eV) | Pressure (GPa) | Largest force (eV/Å) |
| --- | --- | --- | --- | --- | --- | --- | --- | --- |
| VASP | r2scan+rvv10 (spin) | 500 | Mg1Br2 | 27.920 | 12 | −35.28991 |  | 0.0003 |
| VASP | r2scan+rvv10 | 600 | Mg1Br2 | 26.528 | 9 | −35.29247 | −0.004 | 0.0008 |
| VASP | r2scan+rvv10 | 600 | Mg1Br2 | 26.528 | 38 | −35.30372 | −0.064 | 0.0058 |
| VASP | r2scan+rvv10 (spin) | 500 | Rb2Au2Br6 | 33.890 | 7 | −218.52899 |  | 0.2036 |
| VASP | r2scan+rvv10 | 600 | Rb2Au2Br6 | 32.988 | 7 | −218.57887 | 0.018 | 0.0182 |
| VASP | r2scan+rvv10 | 600 | Rb2Au2Br6 | 32.988 | 24 | −218.62034 | −0.009 | 0.0814 |
| VASP | r2scan+rvv10 | 600 | Rb2Au2Br6 | 32.988 | 21 | −218.62094 | −0.020 | 0.0829 |
| VASP | r2scan+rvv10 (spin) | 500 | Rb2Mg2Br6 | 31.583 | 6 | −136.67367 |  | 0.0169 |
| VASP | r2scan+rvv10 | 600 | Rb2Mg2Br6 | 30.385 | 6 | −136.70178 | 0.034 | 0.0016 |
| VASP | r2scan+rvv10 | 600 | Rb2Mg2Br6 | 30.385 | 12 | −136.70387 | 0.042 | 0.0014 |
| VASP | r2scan+rvv10 (spin) | 500 | Ge8Br32 | 37.024 | 2 | −552.25421 |  | 0.1219 |
| VASP | r2scan+rvv10 | 600 | Ge8Br32 | 33.612 | 2 | −552.56861 | −0.032 | 0.0029 |
| VASP | r2scan+rvv10 | 600 | Ge8Br32 | 33.612 | 4 | −552.57059 | −0.041 | 0.0062 |
| VASP | r2scan+rvv10 (spin) | 500 | Rb4Ge4Br12 | 35.956 | 5 | −297.66304 |  | 0.0397 |
| VASP | r2scan+rvv10 | 600 | Rb4Ge4Br12 | 34.173 | 4 | −297.72057 | 0.009 | 0.0061 |
| VASP | r2scan+rvv10 | 600 | Rb4Ge4Br12 | 34.173 | 12 | −297.78155 | −0.043 | 0.0350 |
